# A search for the voltage window for S12: Sr4Cu8Si5Se3O24

Its self-consistent runs, the preliminary ones and those for corrections included. Energies and band edges depend on the cutoff and k-points, and different programs and functionals share no zero
| Program | Functional | Cutoff (eV) | Cell | Å³/atom | k-points | Energy (eV) | Pressure (GPa) | Largest force (eV/Å) |
| --- | --- | --- | --- | --- | --- | --- | --- | --- |
| VASP | r2scan+rvv10 (spin) | 500 | Cu2O2 | 10.677 | 42 | −35.73753 |  | 0.0055 |
| VASP | r2scan+rvv10 (spin) | 600 | Cu2O2 | 10.638 | 57 | −35.72753 | −0.049 | 0.0028 |
| VASP | r2scan+rvv10 | 500 | Cu2O2 | 10.638 | 86 | −35.61277 |  | 0.0047 |
| VASP | r2scan+rvv10 (spin) | 500 | Cu2O2 | 10.638 | 86 | −35.73979 |  | 0.0046 |
| VASP | r2scan+rvv10 (spin) | 500 | Cu2O2 | 10.638 | 86 | −35.78829 |  | 0.0045 |
| VASP | r2scan+rvv10 (spin) | 500 | Cu4O4 | 10.638 | 48 | −71.57899 |  | 0.0021 |
| VASP | r2scan+rvv10 (spin) | 500 | Cu4O4 | 10.638 | 48 | −71.57279 |  | 0.0023 |
| VASP | r2scan+rvv10 (spin) | 500 | Cu4O4 | 10.638 | 50 | −71.60525 |  | 0.1669 |
| VASP | r2scan+rvv10 (spin) | 500 | Cu2O2 | 10.638 | 95 | −35.73916 |  | 0.0037 |
| VASP | r2scan+rvv10 (spin) | 500 | Cu8O8 | 10.638 | 24 | −143.19534 |  | 0.0030 |
| VASP | r2scan+rvv10 (spin) | 500 | Cu4O4 | 10.638 | 44 | −71.63954 |  | 0.0031 |
| VASP | r2scan+rvv10 (spin) | 500 | Cu2O2 | 10.638 | 88 | −35.73871 |  | 0.0046 |
| VASP | r2scan+rvv10 (spin) | 600 | Cu4O4 | 10.655 | 21 | −71.61344 | 0.154 | 0.0060 |
| VASP | r2scan+rvv10 | 600 | Cu2O2 | 10.624 | 57 | −35.60777 | −0.078 | 0.0116 |
| VASP | r2scan+rvv10 (spin) | 600 | Cu4O4 | 10.655 | 58 | −71.61342 | −0.013 | 0.0072 |
| VASP | r2scan+rvv10 | 600 | Cu2O2 | 10.624 | 728 | −35.60752 | −0.036 | 0.0120 |
| VASP | r2scan+rvv10 (spin) | 500 | Cu6Se4 | 17.336 | 8 | −121.78538 |  | 0.0428 |
| VASP | r2scan+rvv10 (spin) | 600 | Cu6Se4 | 17.065 | 12 | −121.77537 | 0.051 | 0.0055 |
| VASP | r2scan+rvv10 | 500 | Cu6Se4 | 17.065 | 26 | −121.79115 |  | 0.0293 |
| VASP | r2scan+rvv10 (spin) | 500 | Cu6Se4 | 17.065 | 26 | −121.79847 |  | 0.0218 |
| VASP | r2scan+rvv10 (spin) | 600 | Cu6Se4 | 17.065 | 42 | −121.77270 | −0.048 | 0.0100 |
| VASP | r2scan+rvv10 (spin) | 500 | Si3O6 | 12.652 | 13 | −88.07432 |  | 0.0494 |
| VASP | r2scan+rvv10 | 600 | Si3O6 | 12.206 | 7 | −88.09408 | −0.076 | 0.0245 |
| VASP | r2scan+rvv10 | 600 | Si3O6 | 12.206 | 27 | −88.09413 | −0.072 | 0.0242 |
| VASP | r2scan+rvv10 (spin) | 500 | Sr2Se2O6 | 15.346 | 14 | −123.10687 |  | 0.1273 |
| VASP | r2scan+rvv10 | 600 | Sr2Se2O6 | 15.009 | 11 | −123.12702 | −0.009 | 0.0089 |
| VASP | r2scan+rvv10 | 600 | Sr2Se2O6 | 15.009 | 48 | −123.12686 | −0.021 | 0.0090 |
| VASP | r2scan+rvv10 (spin) | 500 | Sr6Si6O18 | 14.964 | 6 | −372.47990 |  | 0.1461 |
| VASP | r2scan+rvv10 | 600 | Sr6Si6O18 | 14.727 | 6 | −372.52200 | −0.017 | 0.0050 |
| VASP | r2scan+rvv10 | 600 | Sr6Si6O18 | 14.727 | 20 | −372.52221 | −0.023 | 0.0053 |
| VASP | r2scan+rvv10 (spin) | 500 | Li4Si2O6 | 9.710 | 14 | −101.38569 |  | 0.0599 |
| VASP | r2scan+rvv10 | 600 | Li4Si2O6 | 9.658 | 12 | −101.41080 | −0.004 | 0.0099 |
| VASP | r2scan+rvv10 | 600 | Li4Si2O6 | 9.658 | 42 | −101.41101 | −0.005 | 0.0099 |
| VASP | r2scan+rvv10 (spin) | 500 | Cu4Se4 | 19.697 | 7 | −100.33970 |  | 0.0917 |
| VASP | r2scan+rvv10 | 600 | Cu4Se4 | 19.409 | 14 | −100.39428 | 0.002 | 0.0152 |
| VASP | r2scan+rvv10 (spin) | 500 | Cu4Se4 | 19.409 | 25 | −100.38199 |  | 0.0774 |
| VASP | r2scan+rvv10 | 500 | Cu4Se4 | 19.409 | 25 | −100.38199 |  | 0.0779 |
| VASP | r2scan+rvv10 | 600 | Cu4Se4 | 19.409 | 50 | −100.36424 | 0.090 | 0.0505 |
| VASP | r2scan+rvv10 (spin) | 500 | Li4Si4O10 | 11.253 | 8 | −160.07891 |  | 0.1034 |
| VASP | r2scan+rvv10 | 600 | Li4Si4O10 | 11.161 | 8 | −160.11048 | −0.027 | 0.0118 |
| VASP | r2scan+rvv10 | 600 | Li4Si4O10 | 11.161 | 27 | −160.11184 | −0.021 | 0.0107 |
| VASP | r2scan+rvv10 (spin) | 500 | Sr4Se4O12 | 15.347 | 8 | −246.23506 |  | 0.1418 |
| VASP | r2scan+rvv10 | 600 | Sr4Se4O12 | 15.021 | 6 | −246.24660 | −0.024 | 0.0101 |
| VASP | r2scan+rvv10 | 600 | Sr4Se4O12 | 15.021 | 22 | −246.25183 | −0.006 | 0.0173 |
| VASP | r2scan+rvv10 (spin) | 500 | Sr4Si16Cu4O40 | 13.406 | 4 | −671.74578 |  | 0.0609 |
| VASP | r2scan+rvv10 (spin) | 600 | Sr4Si16Cu4O40 | 13.184 | 3 | −671.78348 | 0.113 | 0.0211 |
| VASP | r2scan+rvv10 | 500 | Sr4Si16Cu4O40 | 13.184 | 4 | −669.52498 |  | 0.0707 |
| VASP | r2scan+rvv10 (spin) | 500 | Sr4Si16Cu4O40 | 13.184 | 4 | −671.82246 |  | 0.0188 |
| VASP | r2scan+rvv10 (spin) | 500 | Sr4Si16Cu4O40 | 13.184 | 4 | −671.82231 |  | 0.0182 |
| VASP | r2scan+rvv10 (spin) | 500 | Sr4Si16Cu4O40 | 13.184 | 4 | −671.82249 |  | 0.0182 |
| VASP | r2scan+rvv10 (spin) | 600 | Sr4Si16Cu4O40 | 13.184 | 9 | −671.78486 | 0.114 | 0.0209 |
| VASP | r2scan+rvv10 (spin) | 500 | Li8Si12O28 | 12.027 | 6 | −437.36615 |  | 0.1235 |
| VASP | r2scan+rvv10 | 600 | Li8Si12O28 | 11.814 | 5 | −437.50330 | 0.040 | 0.0248 |
| VASP | r2scan+rvv10 | 600 | Li8Si12O28 | 11.814 | 15 | −437.50396 | −0.035 | 0.0246 |
